# Band alignment by G₀W₀ for S42: BeXe5Cl12

Its self-consistent runs, the preliminary ones and those for corrections included. Energies and band edges depend on the cutoff and k-points, and different programs and functionals share no zero. A gap that is reported also takes in k-points off these meshes
| Program | Functional | Cutoff (eV) | Cell | Å³/atom | k-points | Energy (eV) | Band edges on its mesh (eV) | Pressure (GPa) | Largest force (eV/Å) |
| --- | --- | --- | --- | --- | --- | --- | --- | --- | --- |
| Our DFT code | r2scan+rvv10 | 500 | Be2Xe10Cl24 | 35.621 | 7 | −80302.54142 | −0.0558 2.6813 | 0.014 | 0.0884 |
| Our DFT code | r2scan+rvv10 | 500 | Be2Xe10Cl24 | 35.621 | 20 | −80302.54143 | −0.0549 2.6808 | 0.014 | 0.0884 |
| Our DFT code | r2scan+rvv10 | 500 | Be2Xe10Cl24 | 35.621 | 7 | −80302.54142 | −0.0558 2.6813 |  |  |
| Our DFT code | r2scan+rvv10 | 500 | Cl48Xe20Be4 | 55.227 | 6 | −160603.86766 | −2.6185 0.0552 | 0.009 | 0.1693 |
| Our DFT code | r2scan+rvv10 | 500 | Be2Xe10Cl24 | 35.621 | 12 | −80302.54140 | −0.0549 2.6808 | 0.014 | 0.0883 |
| Our DFT code | r2scan+rvv10 | 500 | Cl24Xe10Be2 | 74.833 | 3 | −80301.43148 | −3.8574 −1.0596 | −0.014 | 0.0991 |
| Our DFT code | r2scan+rvv10 | 500 | Cl24Xe10Be2 | 74.833 | 6 | −80301.43149 | −3.8572 −1.0596 | −0.014 | 0.0991 |
| Our DFT code | r2scan+rvv10 | 500 | Cl48Xe20Be4 | 50.069 | 6 | −160604.18760 | −2.0860 0.5758 | 0.011 | 0.1721 |
| Our DFT code | r2scan+rvv10 | 500 | Be2Xe10Cl24 | 35.621 | 12 | −80302.54140 | −0.0549 2.6808 | 0.014 | 0.0884 |
| Our DFT code | r2scan+rvv10 | 500 | Cl24Xe10Be2 | 64.517 | 6 | −80301.71486 | −3.3244 −0.4746 | −0.018 | 0.1172 |
| Our DFT code | r2scan+rvv10 | 500 | Cl24Xe10Be2 | 64.517 | 6 | −80301.71486 | −3.3244 −0.4746 | −0.018 | 0.1173 |
| Our DFT code | r2scan+rvv10 | 500 | Xe20Cl48Be4 | 52.705 | 6 | −160603.98085 | −2.3554 0.3468 | 0.005 | 0.1820 |
| Our DFT code | r2scan+rvv10 | 500 | Xe10Cl24Be2 | 69.788 | 3 | −80301.52802 | −3.6049 −0.7209 | −0.016 | 0.0730 |
| Our DFT code | r2scan+rvv10 | 500 | Xe10Cl24Be2 | 69.788 | 6 | −80301.52805 | −3.6037 −0.7209 | −0.016 | 0.0729 |
| Our DFT code | r2scan+rvv10 | 500 | Cl48Xe20Be4 | 50.069 | 6 | −160604.25880 | −2.1081 0.5730 | −0.009 | 0.0882 |
| Our DFT code | r2scan+rvv10 | 500 | Cl48Xe20Be4 | 50.069 | 6 | −160604.25880 | −2.1081 0.5730 | −0.009 | 0.0883 |
| Our DFT code | r2scan+rvv10 | 500 | Be2Xe10Cl24 | 35.621 | 6 | −80302.54138 | −0.0549 2.6813 | 0.014 | 0.0884 |
